# The search for the structures of Y2Ta2Po (part 3 of 3)

Y2Ta2Po is treated as an alloy, with no charges. A search relaxed 10453 starts, in cells of up to 60 atoms, and found 906 distinct states, numbered from the lowest. These energies come from the open learned potential PET-MAD (pet-mad-s v1.6.0), an open potential that learned r²SCAN, not from DFT, and are for static structures at zero pressure. They are in meV per atom above the lowest state. A structure is given by its space group, its conventional cell in Å and degrees, and one atom of each site, with its Wyckoff position and fractional coordinates. Wave vectors and meshes refer to the primitive cell that was calculated, which isn't always the one printed. An atom's neighbours are those within 1.2 times the distance of its nearest, with each distance scaled by the two atoms' covalent radii, and any within the sum of those radii.

## The low-lying structures

S79, with 60 atoms in the cell that was calculated:
P1; a 6.043, b 13.009, c 20.596, α 89.5, β 89.3, γ 89.8
Y 0.080 0.481 0.592
Y 0.164 0.634 0.855
Y 0.659 0.129 0.907
Y 0.643 0.275 0.638
Y 0.651 0.959 0.641
Y 0.150 0.798 0.590
Y 0.144 0.124 0.589
Y 0.675 0.461 0.903
Y 0.657 0.800 0.908
Y 0.171 0.294 0.854
Y 0.157 0.965 0.856
Y 0.424 0.468 0.725
Y 0.653 0.790 0.145
Y 0.653 0.461 0.140
Y 0.645 0.975 0.406
Y 0.143 0.463 0.357
Y 0.156 0.295 0.090
Y 0.155 0.965 0.098
Y 0.155 0.625 0.092
Y 0.653 0.131 0.144
Y 0.647 0.785 0.305
Y 0.144 0.130 0.358
Y 0.638 0.604 0.420
Y 0.639 0.297 0.407
Ta 0.674 0.669 0.657
Ta 0.919 0.468 0.750
Ta 0.162 0.966 0.704
Ta 0.646 0.967 0.793
Ta 0.902 0.122 0.747
Ta 0.115 0.643 0.705
Ta 0.412 0.798 0.745
Ta 0.692 0.293 0.787
Ta 0.404 0.132 0.747
Ta 0.682 0.637 0.788
Ta 0.904 0.808 0.749
Ta 0.111 0.290 0.705
Ta 0.150 0.792 0.212
Ta 0.399 0.298 0.252
Ta 0.146 0.825 0.340
Ta 0.897 0.298 0.252
Ta 0.150 0.458 0.205
Ta 0.908 0.967 0.254
Ta 0.647 0.133 0.294
Ta 0.901 0.618 0.243
Ta 0.646 0.464 0.295
Ta 0.390 0.968 0.253
Ta 0.150 0.135 0.208
Ta 0.395 0.618 0.243
Po 0.658 0.295 0.029
Po 0.642 0.124 0.526
Po 0.167 0.462 0.965
Po 0.656 0.962 0.034
Po 0.143 0.951 0.462
Po 0.589 0.484 0.558
Po 0.137 0.650 0.455
Po 0.157 0.797 0.968
Po 0.646 0.787 0.533
Po 0.133 0.303 0.473
Po 0.658 0.629 0.028
Po 0.157 0.128 0.968
Y has 8 to 13 neighbours at 2.95–4.01 Å (uncounted ones from 3.41); Ta has 6 to 12 neighbours at 2.65–3.59 Å (uncounted ones from 3.21); Po has 6 neighbours at 2.99–3.59 Å.
Volume 26.98 Å³/atom. Energy +92.5 meV/atom.

S80, with 60 atoms in the cell that was calculated:
P1; a 6.017, b 13.133, c 20.583, α 89.9, β 89.4, γ 89.8
Y 0.020 0.032 0.361
Y 0.511 0.540 0.407
Y 0.491 0.024 0.141
Y 0.996 0.537 0.090
Y 0.020 0.372 0.362
Y 0.011 0.699 0.353
Y 0.530 0.202 0.409
Y 0.513 0.862 0.404
Y 0.978 0.202 0.093
Y 0.996 0.868 0.090
Y 0.492 0.379 0.142
Y 0.499 0.702 0.140
Y 0.259 0.202 0.249
Y 0.000 0.198 0.847
Y 0.000 0.534 0.859
Y 0.952 0.988 0.586
Y 0.508 0.542 0.644
Y 0.497 0.363 0.903
Y 0.496 0.704 0.905
Y 0.493 0.041 0.905
Y 0.996 0.876 0.855
Y 0.022 0.204 0.680
Y 0.009 0.400 0.590
Y 0.007 0.702 0.596
Ta 0.501 0.701 0.291
Ta 0.763 0.202 0.256
Ta 0.008 0.701 0.204
Ta 0.254 0.534 0.249
Ta 0.543 0.029 0.293
Ta 0.754 0.861 0.248
Ta 0.970 0.376 0.209
Ta 0.756 0.542 0.249
Ta 0.968 0.028 0.209
Ta 0.255 0.869 0.249
Ta 0.542 0.376 0.294
Ta 0.503 0.839 0.664
Ta 0.502 0.197 0.785
Ta 0.746 0.699 0.752
Ta 0.525 0.256 0.660
Ta 0.256 0.701 0.751
Ta 0.501 0.537 0.795
Ta 0.247 0.029 0.740
Ta 0.989 0.861 0.707
Ta 0.263 0.377 0.747
Ta 0.007 0.541 0.707
Ta 0.746 0.033 0.736
Ta 0.498 0.879 0.789
Ta 0.754 0.378 0.748
Po 0.993 0.361 0.965
Po 0.013 0.860 0.465
Po 0.485 0.202 0.035
Po 0.995 0.705 0.966
Po 0.454 0.050 0.601
Po 0.009 0.545 0.469
Po 0.511 0.365 0.534
Po 0.495 0.869 0.026
Po 0.014 0.191 0.483
Po 0.509 0.723 0.540
Po 0.991 0.040 0.966
Po 0.496 0.535 0.026
Y has 7 to 13 neighbours at 2.94–4.02 Å (uncounted ones from 3.43); Ta has 7 to 12 neighbours at 2.63–3.59 Å (uncounted ones from 3.12); Po has 6 or 7 neighbours at 2.96–3.66 Å.
Volume 27.11 Å³/atom. Energy +92.7 meV/atom.

S81, with 60 atoms in the cell that was calculated:
P1; a 6.051, b 12.867, c 20.738, α 89.8, β 89.5, γ 89.8
Y 0.994 0.963 0.359
Y 0.493 0.457 0.406
Y 0.500 0.962 0.146
Y 0.002 0.470 0.094
Y 0.994 0.630 0.360
Y 0.489 0.798 0.411
Y 0.493 0.135 0.405
Y 0.002 0.797 0.093
Y 0.001 0.128 0.096
Y 0.501 0.632 0.146
Y 0.500 0.300 0.146
Y 0.008 0.814 0.855
Y 0.001 0.453 0.857
Y 0.985 0.995 0.577
Y 0.488 0.457 0.641
Y 0.517 0.629 0.906
Y 0.503 0.297 0.912
Y 0.505 0.970 0.910
Y 0.006 0.133 0.858
Y 0.012 0.808 0.686
Y 0.497 0.130 0.643
Y 0.969 0.603 0.582
Y 0.993 0.295 0.590
Y 0.248 0.628 0.752
Ta 0.995 0.297 0.337
Ta 0.748 0.797 0.253
Ta 0.496 0.297 0.295
Ta 0.246 0.797 0.253
Ta 0.998 0.299 0.209
Ta 0.749 0.465 0.253
Ta 0.496 0.962 0.295
Ta 0.245 0.130 0.253
Ta 0.998 0.632 0.209
Ta 0.245 0.465 0.253
Ta 0.998 0.962 0.209
Ta 0.749 0.130 0.253
Ta 0.496 0.632 0.296
Ta 0.532 0.808 0.789
Ta 0.246 0.297 0.750
Ta 0.529 0.781 0.658
Ta 0.753 0.293 0.749
Ta 0.516 0.453 0.793
Ta 0.762 0.975 0.752
Ta 0.005 0.130 0.704
Ta 0.732 0.625 0.740
Ta 0.975 0.455 0.703
Ta 0.259 0.972 0.756
Ta 0.502 0.133 0.795
Po 0.010 0.633 0.962
Po 0.992 0.147 0.457
Po 0.504 0.797 0.031
Po 0.003 0.297 0.973
Po 0.485 0.944 0.545
Po 0.991 0.446 0.458
Po 0.475 0.639 0.539
Po 0.502 0.132 0.035
Po 0.985 0.797 0.474
Po 0.492 0.292 0.530
Po 0.003 0.967 0.972
Po 0.504 0.467 0.033
Y has 9 to 13 neighbours at 2.90–4.03 Å (uncounted ones from 3.62); Ta has 5 to 12 neighbours at 2.65–3.59 Å (uncounted ones from 3.10, among them Po); Po has 5 or 6 neighbours at 3.10–3.62 Å.
Volume 26.91 Å³/atom. Energy +93.2 meV/atom.

S82, with 40 atoms in the cell that was calculated:
P1; a 7.437, b 7.493, c 19.824, α 79.8, β 88.1, γ 79.0
Y 0.129 0.766 0.325
Y 0.420 0.245 0.646
Y 0.847 0.223 0.849
Y 0.598 0.339 0.118
Y 0.261 0.724 0.621
Y 0.052 0.376 0.157
Y 0.852 0.695 0.887
Y 0.613 0.898 0.373
Y 0.337 0.209 0.891
Y 0.639 0.788 0.158
Y 0.090 0.176 0.386
Y 0.925 0.437 0.619
Y 0.766 0.892 0.643
Y 0.517 0.424 0.387
Y 0.091 0.854 0.119
Y 0.342 0.721 0.850
Ta 0.594 0.619 0.516
Ta 0.219 0.522 0.003
Ta 0.592 0.417 0.965
Ta 0.269 0.802 0.462
Ta 0.344 0.127 0.049
Ta 0.091 0.116 0.543
Ta 0.727 0.226 0.514
Ta 0.466 0.776 0.005
Ta 0.094 0.918 0.965
Ta 0.971 0.274 0.004
Ta 0.843 0.636 0.039
Ta 0.717 0.027 0.005
Ta 0.899 0.839 0.501
Ta 0.273 0.429 0.510
Ta 0.462 0.036 0.510
Ta 0.917 0.505 0.453
Po 0.593 0.003 0.785
Po 0.595 0.536 0.718
Po 0.830 0.083 0.246
Po 0.837 0.546 0.301
Po 0.098 0.505 0.770
Po 0.091 0.039 0.705
Po 0.337 0.044 0.215
Po 0.356 0.522 0.231
Y has 6 to 13 neighbours at 2.93–3.92 Å (uncounted ones from 3.34); Ta has 9 to 12 neighbours at 2.66–3.61 Å (uncounted ones from 3.16); Po has 6 or 7 neighbours at 2.99–3.90 Å (uncounted ones from 3.69, among them Po).
Volume 26.68 Å³/atom. Energy +93.5 meV/atom.

S83, with 40 atoms in the cell that was calculated:
P1; a 8.775, b 10.612, c 12.585, α 86.0, β 69.6, γ 78.5
Y 0.442 0.216 0.245
Y 0.917 0.786 0.503
Y 0.038 0.315 0.500
Y 0.307 0.701 0.257
Y 0.687 0.216 0.754
Y 0.175 0.776 0.001
Y 0.269 0.291 0.000
Y 0.565 0.701 0.743
Y 0.935 0.217 0.253
Y 0.419 0.786 0.498
Y 0.538 0.316 0.500
Y 0.817 0.691 0.245
Y 0.189 0.217 0.746
Y 0.514 0.488 0.000
Y 0.828 0.287 0.000
Y 0.062 0.691 0.756
Ta 0.175 0.004 0.374
Ta 0.052 0.005 0.626
Ta 0.007 0.917 0.253
Ta 0.346 0.086 0.497
Ta 0.424 0.997 0.873
Ta 0.296 0.998 0.127
Ta 0.260 0.917 0.747
Ta 0.599 0.076 0.000
Ta 0.678 0.005 0.374
Ta 0.549 0.004 0.626
Ta 0.507 0.925 0.255
Ta 0.842 0.086 0.503
Ta 0.933 0.001 0.874
Ta 0.807 0.001 0.126
Ta 0.763 0.924 0.745
Ta 0.099 0.074 0.000
Po 0.222 0.559 0.508
Po 0.154 0.448 0.232
Po 0.568 0.784 0.001
Po 0.386 0.448 0.768
Po 0.729 0.559 0.493
Po 0.623 0.451 0.233
Po 0.974 0.562 0.000
Po 0.856 0.451 0.767
Y has 5 to 13 neighbours at 2.94–3.88 Å (uncounted ones from 3.35); Ta has 9 to 12 neighbours at 2.72–3.56 Å (uncounted ones from 3.16); Po has 5 to 9 neighbours at 3.01–3.55 Å.
Volume 26.91 Å³/atom. Energy +93.7 meV/atom.

S84, with 40 atoms in the cell that was calculated:
P1; a 7.393, b 12.452, c 13.954, α 112.3, β 93.1, γ 106.0
Y 0.997 0.480 0.161
Y 0.162 0.590 0.716
Y 0.016 0.285 0.881
Y 0.122 0.792 0.989
Y 0.499 0.237 0.921
Y 0.648 0.352 0.450
Y 0.603 0.096 0.662
Y 0.635 0.537 0.731
Y 0.000 0.983 0.671
Y 0.128 0.092 0.191
Y 0.953 0.770 0.332
Y 0.116 0.287 0.479
Y 0.491 0.726 0.411
Y 0.649 0.847 0.948
Y 0.524 0.539 0.134
Y 0.613 0.037 0.233
Ta 0.570 0.292 0.181
Ta 0.922 0.300 0.272
Ta 0.213 0.276 0.089
Ta 0.817 0.163 0.056
Ta 0.069 0.035 0.931
Ta 0.422 0.053 0.028
Ta 0.722 0.031 0.841
Ta 0.334 0.907 0.818
Ta 0.579 0.783 0.696
Ta 0.943 0.794 0.772
Ta 0.207 0.751 0.605
Ta 0.808 0.654 0.556
Ta 0.058 0.531 0.430
Ta 0.414 0.555 0.530
Ta 0.711 0.527 0.335
Ta 0.318 0.419 0.307
Po 0.271 0.914 0.509
Po 0.808 0.501 0.954
Po 0.851 0.338 0.656
Po 0.310 0.262 0.717
Po 0.341 0.104 0.391
Po 0.802 0.995 0.459
Po 0.820 0.829 0.148
Po 0.300 0.742 0.195
Y has 8 to 13 neighbours at 2.90–3.88 Å (uncounted ones from 3.52); Ta has 9 to 12 neighbours at 2.73–3.59 Å (uncounted ones from 3.40); Po has 4 to 6 neighbours at 2.78–3.70 Å (uncounted ones from 3.31, among them Po).
Volume 28.10 Å³/atom. Energy +93.9 meV/atom.

S85, with 40 atoms in the cell that was calculated:
P1; a 10.526, b 10.531, c 12.411, α 97.6, β 114.3, γ 111.0
Y 0.530 0.749 0.779
Y 0.038 0.161 0.200
Y 0.359 0.328 0.688
Y 0.228 0.571 0.292
Y 0.779 0.496 0.778
Y 0.303 0.917 0.219
Y 0.589 0.084 0.673
Y 0.474 0.320 0.295
Y 0.030 0.250 0.779
Y 0.533 0.658 0.192
Y 0.811 0.856 0.668
Y 0.721 0.064 0.292
Y 0.283 0.999 0.778
Y 0.790 0.399 0.189
Y 0.111 0.499 0.609
Y 0.975 0.821 0.295
Ta 0.662 0.575 0.984
Ta 0.409 0.323 0.984
Ta 0.214 0.361 0.073
Ta 0.358 0.540 0.897
Ta 0.916 0.334 0.994
Ta 0.661 0.079 0.994
Ta 0.449 0.098 0.070
Ta 0.609 0.292 0.901
Ta 0.156 0.086 0.995
Ta 0.908 0.839 0.994
Ta 0.712 0.859 0.073
Ta 0.852 0.051 0.903
Ta 0.417 0.824 0.996
Ta 0.171 0.579 0.996
Ta 0.972 0.621 0.069
Ta 0.130 0.815 0.945
Po 0.997 0.693 0.690
Po 0.500 0.535 0.551
Po 0.304 0.121 0.426
Po 0.764 0.285 0.544
Po 0.557 0.864 0.420
Po 0.016 0.050 0.552
Po 0.782 0.603 0.385
Po 0.258 0.780 0.543
Y has 7 to 13 neighbours at 2.93–3.94 Å (uncounted ones from 3.50); Ta has 9 to 11 neighbours at 2.69–3.60 Å (uncounted ones from 3.50); Po has 4 to 6 neighbours at 2.76–3.50 Å (uncounted ones from 3.29, among them Po).
Volume 27.64 Å³/atom. Energy +94.7 meV/atom.

S86, with 30 atoms in the cell that was calculated:
P1; a 7.355, b 10.425, c 10.680, α 80.7, β 83.4, γ 90.0
Y 0.481 0.586 0.783
Y 0.072 0.682 0.204
Y 0.998 0.602 0.680
Y 0.555 0.669 0.308
Y 0.129 0.258 0.782
Y 0.745 0.347 0.208
Y 0.683 0.293 0.661
Y 0.232 0.327 0.308
Y 0.464 0.069 0.879
Y 0.831 0.912 0.782
Y 0.316 0.919 0.658
Y 0.889 0.999 0.304
Ta 0.111 0.466 0.996
Ta 0.779 0.634 0.995
Ta 0.431 0.536 0.081
Ta 0.128 0.732 0.904
Ta 0.781 0.136 0.007
Ta 0.453 0.300 0.003
Ta 0.112 0.198 0.082
Ta 0.793 0.398 0.905
Ta 0.434 0.797 0.003
Ta 0.104 0.961 0.005
Ta 0.748 0.873 0.081
Ta 0.416 0.024 0.168
Po 0.219 0.829 0.405
Po 0.351 0.457 0.556
Po 0.878 0.482 0.426
Po 0.013 0.124 0.555
Po 0.527 0.131 0.414
Po 0.689 0.789 0.557
Y has 7 to 13 neighbours at 2.93–4.01 Å (uncounted ones from 3.65); Ta has 7 to 11 neighbours at 2.71–3.59 Å (uncounted ones from 3.18, among them Po); Po has 6 neighbours at 3.10–3.67 Å.
Volume 26.75 Å³/atom. Energy +94.8 meV/atom.

S87, with 60 atoms in the cell that was calculated:
P1; a 6.014, b 12.847, c 20.947, α 90.7, β 90.6, γ 90.9
Y 0.350 0.630 0.355
Y 0.854 0.471 0.408
Y 0.842 0.628 0.142
Y 0.339 0.128 0.093
Y 0.351 0.305 0.357
Y 0.350 0.966 0.355
Y 0.847 0.799 0.402
Y 0.850 0.134 0.406
Y 0.339 0.461 0.092
Y 0.343 0.796 0.095
Y 0.841 0.296 0.143
Y 0.842 0.965 0.143
Y 0.355 0.787 0.861
Y 0.379 0.493 0.853
Y 0.293 0.970 0.578
Y 0.840 0.502 0.639
Y 0.790 0.287 0.904
Y 0.853 0.958 0.910
Y 0.858 0.628 0.910
Y 0.370 0.082 0.844
Y 0.510 0.889 0.722
Y 0.788 0.093 0.640
Y 0.365 0.655 0.603
Y 0.391 0.299 0.589
Ta 0.097 0.464 0.249
Ta 0.847 0.967 0.291
Ta 0.595 0.464 0.249
Ta 0.344 0.966 0.207
Ta 0.096 0.134 0.250
Ta 0.847 0.630 0.291
Ta 0.595 0.798 0.248
Ta 0.344 0.297 0.206
Ta 0.595 0.134 0.250
Ta 0.344 0.629 0.206
Ta 0.096 0.798 0.248
Ta 0.848 0.301 0.293
Ta 0.863 0.789 0.801
Ta 0.590 0.288 0.746
Ta 0.894 0.773 0.664
Ta 0.169 0.290 0.806
Ta 0.879 0.457 0.782
Ta 0.049 0.948 0.739
Ta 0.280 0.127 0.705
Ta 0.125 0.643 0.746
Ta 0.332 0.459 0.710
Ta 0.008 0.297 0.686
Ta 0.870 0.126 0.782
Ta 0.620 0.637 0.745
Po 0.302 0.288 0.947
Po 0.350 0.138 0.466
Po 0.834 0.457 0.028
Po 0.346 0.958 0.970
Po 0.818 0.956 0.522
Po 0.360 0.473 0.472
Po 0.858 0.659 0.534
Po 0.844 0.795 0.032
Po 0.343 0.798 0.464
Po 0.879 0.299 0.544
Po 0.346 0.629 0.974
Po 0.836 0.129 0.030
Y has 10 to 14 neighbours at 2.91–4.12 Å (uncounted ones from 3.34); Ta has 8 to 12 neighbours at 2.67–3.60 Å (uncounted ones from 3.48); Po has 5 to 7 neighbours at 3.00–3.62 Å (uncounted ones from 3.67, among them Po).
Volume 26.97 Å³/atom. Energy +95.0 meV/atom.

S88, with 40 atoms in the cell that was calculated:
P1; a 10.675, b 10.743, c 12.022, α 115.0, β 95.0, γ 114.4
Y 0.643 0.742 0.291
Y 0.860 0.025 0.765
Y 0.772 0.056 0.219
Y 0.956 0.358 0.691
Y 0.612 0.292 0.789
Y 0.526 0.315 0.224
Y 0.718 0.602 0.706
Y 0.422 0.991 0.310
Y 0.367 0.532 0.784
Y 0.459 0.861 0.694
Y 0.181 0.221 0.305
Y 0.878 0.711 0.458
Y 0.115 0.781 0.772
Y 0.020 0.798 0.214
Y 0.214 0.119 0.707
Y 0.975 0.463 0.284
Ta 0.930 0.410 0.984
Ta 0.184 0.666 0.988
Ta 0.468 0.727 0.073
Ta 0.158 0.374 0.924
Ta 0.693 0.670 0.004
Ta 0.945 0.913 0.994
Ta 0.225 0.968 0.078
Ta 0.915 0.620 0.917
Ta 0.446 0.923 0.000
Ta 0.694 0.169 0.996
Ta 0.962 0.195 0.060
Ta 0.668 0.874 0.924
Ta 0.193 0.157 0.991
Ta 0.447 0.420 0.002
Ta 0.728 0.477 0.096
Ta 0.417 0.121 0.924
Po 0.640 0.039 0.553
Po 0.968 0.042 0.448
Po 0.769 0.365 0.446
Po 0.408 0.274 0.556
Po 0.573 0.636 0.494
Po 0.178 0.509 0.553
Po 0.286 0.489 0.198
Po 0.209 0.824 0.461
Y has 8 to 13 neighbours at 2.93–3.94 Å (uncounted ones from 3.35); Ta has 10 to 12 neighbours at 2.69–3.59 Å (uncounted ones from 3.21); Po has 6 to 8 neighbours at 2.94–3.70 Å (uncounted ones from 3.72, among them Po).
Volume 26.98 Å³/atom. Energy +95.4 meV/atom.

S89, with 30 atoms in the cell that was calculated:
P1; a 7.389, b 10.484, c 12.265, α 114.7, β 106.1, γ 92.1
Y 0.641 0.455 0.456
Y 0.068 0.536 0.972
Y 0.539 0.154 0.549
Y 0.292 0.903 0.063
Y 0.803 0.124 0.283
Y 0.449 0.194 0.996
Y 0.877 0.821 0.542
Y 0.618 0.585 0.067
Y 0.329 0.760 0.448
Y 0.746 0.862 0.963
Y 0.200 0.473 0.542
Y 0.973 0.240 0.061
Ta 0.967 0.673 0.752
Ta 0.632 0.508 0.755
Ta 0.679 0.296 0.841
Ta 0.927 0.386 0.677
Ta 0.312 0.345 0.770
Ta 0.981 0.180 0.765
Ta 0.040 0.967 0.838
Ta 0.298 0.052 0.704
Ta 0.664 0.005 0.760
Ta 0.316 0.828 0.754
Ta 0.336 0.627 0.839
Ta 0.599 0.715 0.668
Po 0.285 0.200 0.303
Po 0.063 0.125 0.521
Po 0.578 0.877 0.316
Po 0.008 0.816 0.194
Po 0.908 0.510 0.312
Po 0.351 0.484 0.191
Y has 9 to 13 neighbours at 2.98–4.15 Å (uncounted ones from 3.43); Ta has 9 to 12 neighbours at 2.67–3.60 Å (uncounted ones from 3.43); Po has 6 or 7 neighbours at 2.83–3.64 Å (uncounted ones from 3.64).
Volume 27.20 Å³/atom. Energy +95.6 meV/atom.

S90, with 60 atoms in the cell that was calculated:
P1; a 6.026, b 12.932, c 20.735, α 90.2, β 90.6, γ 90.0
Y 0.845 0.527 0.594
Y 0.856 0.369 0.854
Y 0.356 0.870 0.906
Y 0.348 0.700 0.641
Y 0.348 0.039 0.640
Y 0.849 0.209 0.594
Y 0.846 0.867 0.591
Y 0.356 0.540 0.905
Y 0.356 0.199 0.904
Y 0.856 0.704 0.854
Y 0.856 0.036 0.854
Y 0.355 0.207 0.144
Y 0.355 0.531 0.138
Y 0.342 0.027 0.413
Y 0.849 0.523 0.357
Y 0.870 0.705 0.090
Y 0.858 0.036 0.094
Y 0.855 0.370 0.089
Y 0.366 0.877 0.144
Y 0.351 0.213 0.305
Y 0.838 0.878 0.361
Y 0.348 0.384 0.418
Y 0.330 0.695 0.408
Y 0.602 0.701 0.252
Ta 0.350 0.366 0.661
Ta 0.103 0.535 0.747
Ta 0.850 0.035 0.705
Ta 0.600 0.535 0.746
Ta 0.353 0.034 0.789
Ta 0.101 0.869 0.747
Ta 0.850 0.369 0.705
Ta 0.600 0.202 0.747
Ta 0.353 0.704 0.790
Ta 0.602 0.869 0.747
Ta 0.353 0.370 0.790
Ta 0.104 0.202 0.747
Ta 0.850 0.702 0.705
Ta 0.846 0.204 0.210
Ta 0.844 0.178 0.341
Ta 0.106 0.693 0.251
Ta 0.866 0.533 0.202
Ta 0.094 0.039 0.254
Ta 0.314 0.873 0.295
Ta 0.098 0.376 0.241
Ta 0.339 0.525 0.295
Ta 0.609 0.030 0.255
Ta 0.890 0.872 0.209
Ta 0.604 0.379 0.242
Po 0.364 0.706 0.031
Po 0.342 0.866 0.530
Po 0.858 0.537 0.966
Po 0.357 0.039 0.032
Po 0.844 0.051 0.465
Po 0.343 0.519 0.542
Po 0.848 0.345 0.456
Po 0.856 0.201 0.966
Po 0.348 0.217 0.540
Po 0.835 0.695 0.467
Po 0.356 0.367 0.026
Po 0.858 0.871 0.967
Y has 8 to 13 neighbours at 2.89–4.03 Å (uncounted ones from 3.42); Ta has 6 to 12 neighbours at 2.60–3.60 Å (uncounted ones from 3.17); Po has 6 neighbours at 3.06–3.69 Å.
Volume 26.93 Å³/atom. Energy +95.8 meV/atom.

S91, with 20 atoms in the cell that was calculated:
P1; a 7.351, b 7.707, c 10.367, α 109.0, β 95.5, γ 100.5
Y 0.964 0.821 0.286
Y 0.952 0.261 0.243
Y 0.047 0.738 0.756
Y 0.036 0.179 0.715
Y 0.583 0.780 0.696
Y 0.582 0.275 0.768
Y 0.417 0.725 0.232
Y 0.417 0.220 0.303
Ta 0.352 0.586 0.913
Ta 0.258 0.267 0.015
Ta 0.742 0.734 0.985
Ta 0.855 0.093 0.937
Ta 0.000 0.500 0.999
Ta 0.146 0.906 0.062
Ta 0.648 0.415 0.088
Ta 0.501 0.000 0.000
Po 0.733 0.098 0.457
Po 0.736 0.573 0.416
Po 0.267 0.902 0.543
Po 0.264 0.426 0.584
Y has 9 to 11 neighbours at 2.97–3.90 Å (uncounted ones from 3.44); Ta has 8 to 12 neighbours at 2.77–3.59 Å (uncounted ones from 3.17, among them Po); Po has 6 neighbours at 3.04–3.48 Å.
Volume 26.92 Å³/atom. Energy +95.9 meV/atom.

S92, with 60 atoms in the cell that was calculated:
P1; a 6.018, b 13.167, c 20.474, α 90.1, β 90.5, γ 90.2
Y 0.000 0.040 0.363
Y 0.500 0.534 0.403
Y 0.493 0.036 0.144
Y 0.993 0.532 0.095
Y 0.001 0.360 0.361
Y 0.000 0.708 0.357
Y 0.501 0.203 0.411
Y 0.500 0.868 0.406
Y 0.992 0.200 0.094
Y 0.992 0.872 0.094
Y 0.494 0.367 0.144
Y 0.493 0.702 0.141
Y 0.989 0.212 0.847
Y 0.995 0.531 0.860
Y 0.500 0.538 0.644
Y 0.490 0.364 0.907
Y 0.494 0.700 0.910
Y 0.479 0.040 0.900
Y 0.991 0.863 0.858
Y 0.017 0.201 0.662
Y 0.523 0.838 0.642
Y 0.000 0.404 0.586
Y 0.008 0.697 0.586
Y 0.755 0.036 0.737
Ta 0.245 0.201 0.255
Ta 0.498 0.703 0.290
Ta 0.750 0.201 0.255
Ta 0.995 0.703 0.209
Ta 0.246 0.534 0.250
Ta 0.498 0.037 0.296
Ta 0.748 0.871 0.252
Ta 0.996 0.367 0.211
Ta 0.747 0.534 0.250
Ta 0.995 0.036 0.210
Ta 0.245 0.871 0.252
Ta 0.498 0.367 0.293
Ta 0.028 0.971 0.608
Ta 0.465 0.210 0.784
Ta 0.743 0.697 0.757
Ta 0.499 0.261 0.657
Ta 0.258 0.693 0.757
Ta 0.500 0.533 0.797
Ta 0.265 0.026 0.726
Ta 0.029 0.847 0.705
Ta 0.240 0.380 0.745
Ta 0.994 0.545 0.705
Ta 0.474 0.864 0.789
Ta 0.746 0.374 0.745
Po 0.990 0.363 0.968
Po 0.003 0.876 0.476
Po 0.490 0.199 0.031
Po 0.993 0.701 0.972
Po 0.516 0.060 0.592
Po 0.001 0.539 0.463
Po 0.501 0.368 0.532
Po 0.490 0.873 0.030
Po 0.002 0.190 0.488
Po 0.505 0.694 0.524
Po 0.984 0.041 0.961
Po 0.492 0.531 0.031
Y has 8 to 14 neighbours at 2.95–3.97 Å (uncounted ones from 3.32); Ta has 7 to 12 neighbours at 2.57–3.58 Å (uncounted ones from 3.17); Po has 6 neighbours at 2.93–3.56 Å.
Volume 27.04 Å³/atom. Energy +96.3 meV/atom.

S93, with 40 atoms in the cell that was calculated:
P1; a 10.519, b 10.519, c 12.078, α 114.9, β 97.1, γ 110.3
Y 0.270 0.012 0.772
Y 0.174 0.022 0.205
Y 0.348 0.318 0.667
Y 0.069 0.701 0.285
Y 0.003 0.255 0.774
Y 0.917 0.275 0.200
Y 0.069 0.581 0.660
Y 0.824 0.963 0.298
Y 0.759 0.513 0.773
Y 0.656 0.530 0.193
Y 0.855 0.825 0.673
Y 0.571 0.205 0.287
Y 0.525 0.792 0.769
Y 0.410 0.762 0.178
Y 0.450 0.017 0.498
Y 0.325 0.461 0.297
Ta 0.654 0.137 0.750
Ta 0.335 0.389 0.979
Ta 0.589 0.645 0.980
Ta 0.866 0.702 0.070
Ta 0.554 0.341 0.892
Ta 0.084 0.648 0.988
Ta 0.340 0.905 0.988
Ta 0.629 0.952 0.068
Ta 0.840 0.890 0.982
Ta 0.093 0.140 0.982
Ta 0.367 0.201 0.070
Ta 0.058 0.841 0.900
Ta 0.588 0.148 0.986
Ta 0.839 0.400 0.986
Ta 0.114 0.435 0.069
Ta 0.817 0.095 0.904
Po 0.064 0.996 0.541
Po 0.119 0.290 0.426
Po 0.780 0.231 0.552
Po 0.292 0.577 0.857
Po 0.860 0.535 0.414
Po 0.540 0.486 0.545
Po 0.614 0.795 0.424
Po 0.283 0.732 0.536
Y has 6 to 14 neighbours at 2.96–4.16 Å (uncounted ones from 3.43); Ta has 8 to 12 neighbours at 2.65–3.60 Å (uncounted ones from 3.22); Po has 6 to 9 neighbours at 2.95–3.51 Å.
Volume 26.98 Å³/atom. Energy +96.3 meV/atom.

S94, with 30 atoms in the cell that was calculated:
P1; a 7.360, b 10.424, c 10.679, α 80.7, β 83.3, γ 90.0
Y 0.480 0.596 0.787
Y 0.071 0.691 0.208
Y 0.997 0.612 0.684
Y 0.554 0.679 0.312
Y 0.129 0.267 0.785
Y 0.744 0.355 0.212
Y 0.682 0.303 0.666
Y 0.230 0.336 0.312
Y 0.461 0.077 0.883
Y 0.831 0.922 0.786
Y 0.314 0.928 0.662
Y 0.889 0.008 0.308
Ta 0.110 0.475 0.999
Ta 0.778 0.643 0.999
Ta 0.430 0.545 0.085
Ta 0.127 0.741 0.908
Ta 0.780 0.146 0.010
Ta 0.452 0.309 0.007
Ta 0.111 0.207 0.085
Ta 0.791 0.408 0.909
Ta 0.433 0.806 0.008
Ta 0.103 0.969 0.010
Ta 0.747 0.883 0.085
Ta 0.416 0.032 0.172
Po 0.217 0.837 0.410
Po 0.349 0.467 0.559
Po 0.876 0.491 0.430
Po 0.011 0.134 0.559
Po 0.525 0.140 0.417
Po 0.688 0.799 0.561
Y has 7 to 13 neighbours at 2.92–4.01 Å (uncounted ones from 3.66); Ta has 7 to 11 neighbours at 2.71–3.59 Å (uncounted ones from 3.19, among them Po); Po has 6 neighbours at 3.10–3.67 Å.
Volume 26.77 Å³/atom. Energy +96.5 meV/atom.

S95, with 60 atoms in the cell that was calculated:
P1; a 5.969, b 13.027, c 20.917, α 90.0, β 90.0, γ 90.0
Y 0.353 0.630 0.357
Y 0.852 0.461 0.404
Y 0.853 0.620 0.141
Y 0.352 0.126 0.095
Y 0.352 0.291 0.357
Y 0.353 0.958 0.358
Y 0.853 0.793 0.407
Y 0.852 0.127 0.406
Y 0.353 0.460 0.103
Y 0.352 0.795 0.094
Y 0.853 0.295 0.146
Y 0.853 0.961 0.143
Y 0.351 0.790 0.852
Y 0.352 0.458 0.860
Y 0.352 0.973 0.587
Y 0.853 0.462 0.645
Y 0.852 0.413 0.986
Y 0.852 0.955 0.900
Y 0.852 0.642 0.900
Y 0.352 0.131 0.852
Y 0.350 0.780 0.690
Y 0.851 0.127 0.636
Y 0.353 0.602 0.583
Y 0.352 0.298 0.594
Ta 0.101 0.461 0.250
Ta 0.853 0.958 0.293
Ta 0.604 0.461 0.250
Ta 0.353 0.960 0.209
Ta 0.102 0.125 0.252
Ta 0.852 0.629 0.292
Ta 0.604 0.794 0.250
Ta 0.353 0.291 0.212
Ta 0.604 0.125 0.252
Ta 0.353 0.629 0.210
Ta 0.102 0.794 0.249
Ta 0.853 0.293 0.293
Ta 0.852 0.793 0.786
Ta 0.599 0.294 0.747
Ta 0.850 0.821 0.656
Ta 0.106 0.294 0.747
Ta 0.852 0.461 0.797
Ta 0.101 0.958 0.740
Ta 0.352 0.127 0.705
Ta 0.101 0.618 0.758
Ta 0.352 0.462 0.708
Ta 0.601 0.957 0.740
Ta 0.852 0.117 0.780
Ta 0.603 0.619 0.758
Po 0.352 0.306 0.982
Po 0.352 0.129 0.469
Po 0.853 0.268 0.874
Po 0.352 0.964 0.962
Po 0.852 0.949 0.535
Po 0.352 0.459 0.465
Po 0.852 0.649 0.547
Po 0.852 0.795 0.030
Po 0.352 0.791 0.471
Po 0.851 0.301 0.531
Po 0.353 0.616 0.978
Po 0.851 0.131 0.033
Y has 7 to 13 neighbours at 2.94–4.02 Å (uncounted ones from 3.41); Ta has 6 to 12 neighbours at 2.66–3.59 Å (uncounted ones from 3.18); Po has 5 to 7 neighbours at 2.78–3.80 Å (uncounted ones from 3.78, among them Po).
Volume 27.11 Å³/atom. Energy +96.8 meV/atom.

S96, with 20 atoms in the cell that was calculated:
P1; a 7.412, b 7.762, c 10.243, α 68.8, β 75.4, γ 77.5
Y 0.504 0.336 0.770
Y 0.487 0.150 0.205
Y 0.511 0.851 0.795
Y 0.497 0.664 0.230
Y 0.055 0.208 0.729
Y 0.923 0.286 0.216
Y 0.075 0.713 0.786
Y 0.946 0.792 0.271
Ta 0.547 0.792 0.498
Ta 0.455 0.209 0.500
Ta 0.867 0.630 0.602
Ta 0.133 0.369 0.398
Ta 0.732 0.435 0.472
Ta 0.188 0.977 0.477
Ta 0.269 0.565 0.528
Ta 0.813 0.023 0.524
Po 0.767 0.938 0.973
Po 0.240 0.548 0.073
Po 0.758 0.453 0.927
Po 0.232 0.064 0.026
Y has 7 to 13 neighbours at 3.01–3.94 Å (uncounted ones from 3.53); Ta has 9 or 10 neighbours at 2.66–3.60 Å (uncounted ones from 3.41); Po has 7 neighbours at 3.07–3.55 Å.
Volume 26.34 Å³/atom. Energy +96.9 meV/atom.

S97, with 60 atoms in the cell that was calculated:
P1; a 4.355, b 12.026, c 32.005, α 99.8, β 90.0, γ 100.4
Y 0.141 0.281 0.887
Y 0.590 0.178 0.724
Y 0.911 0.820 0.812
Y 0.526 0.050 0.873
Y 0.422 0.844 0.560
Y 0.746 0.491 0.651
Y 0.039 0.077 0.627
Y 0.357 0.715 0.715
Y 0.757 0.512 0.891
Y 0.083 0.162 0.985
Y 0.373 0.743 0.958
Y 0.196 0.392 0.552
Y 0.642 0.285 0.384
Y 0.410 0.818 0.312
Y 0.701 0.399 0.286
Y 0.026 0.051 0.376
Y 0.922 0.843 0.059
Y 0.246 0.489 0.148
Y 0.538 0.073 0.127
Y 0.861 0.720 0.213
Y 0.259 0.519 0.397
Y 0.581 0.162 0.484
Y 0.874 0.747 0.461
Y 0.697 0.392 0.052
Ta 0.487 0.972 0.772
Ta 0.061 0.120 0.797
Ta 0.634 0.265 0.821
Ta 0.189 0.373 0.795
Ta 0.322 0.645 0.611
Ta 0.891 0.782 0.637
Ta 0.974 0.946 0.718
Ta 0.460 0.919 0.664
Ta 0.666 0.331 0.953
Ta 0.228 0.453 0.975
Ta 0.810 0.620 0.556
Ta 0.295 0.590 0.500
Ta 0.987 0.972 0.273
Ta 0.554 0.106 0.297
Ta 0.117 0.234 0.315
Ta 0.074 0.146 0.226
Ta 0.823 0.644 0.110
Ta 0.393 0.784 0.136
Ta 0.473 0.945 0.218
Ta 0.963 0.926 0.165
Ta 0.163 0.326 0.452
Ta 0.728 0.455 0.475
Ta 0.311 0.619 0.055
Ta 0.794 0.587 0.998
Po 0.166 0.331 0.694
Po 0.958 0.914 0.916
Po 0.998 0.995 0.523
Po 0.783 0.568 0.754
Po 0.325 0.649 0.853
Po 0.621 0.241 0.589
Po 0.649 0.296 0.192
Po 0.456 0.912 0.417
Po 0.497 0.992 0.021
Po 0.284 0.567 0.250
Po 0.827 0.654 0.355
Po 0.121 0.238 0.087
Y has 8 to 13 neighbours at 3.00–3.91 Å (uncounted ones from 3.62); Ta has 4 to 12 neighbours at 2.64–3.58 Å (uncounted ones from 3.12, among them Po); Po has 4 or 6 neighbours at 3.04–3.62 Å (uncounted ones from 3.59).
Volume 27.06 Å³/atom. Energy +97.3 meV/atom.

S98, with 40 atoms in the cell that was calculated:
P1; a 10.648, b 10.727, c 11.993, α 96.4, β 113.8, γ 114.1
Y 0.526 0.740 0.755
Y 0.057 0.168 0.210
Y 0.393 0.329 0.688
Y 0.216 0.574 0.272
Y 0.116 0.402 0.520
Y 0.302 0.902 0.195
Y 0.609 0.087 0.671
Y 0.480 0.312 0.285
Y 0.034 0.252 0.765
Y 0.541 0.658 0.190
Y 0.849 0.852 0.672
Y 0.723 0.059 0.279
Y 0.282 0.998 0.760
Y 0.804 0.412 0.204
Y 0.062 0.607 0.690
Y 0.973 0.814 0.281
Ta 0.658 0.580 0.978
Ta 0.420 0.332 0.980
Ta 0.217 0.358 0.060
Ta 0.353 0.541 0.882
Ta 0.927 0.331 0.996
Ta 0.669 0.078 0.984
Ta 0.462 0.106 0.054
Ta 0.623 0.292 0.910
Ta 0.166 0.084 0.982
Ta 0.913 0.839 0.983
Ta 0.713 0.859 0.057
Ta 0.867 0.052 0.901
Ta 0.412 0.824 0.975
Ta 0.173 0.580 0.985
Ta 0.959 0.605 0.052
Ta 0.125 0.817 0.909
Po 0.771 0.559 0.778
Po 0.412 0.485 0.484
Po 0.327 0.096 0.422
Po 0.783 0.289 0.521
Po 0.563 0.863 0.424
Po 0.030 0.068 0.531
Po 0.793 0.626 0.422
Po 0.230 0.746 0.532
Y has 6 to 13 neighbours at 2.90–3.94 Å (uncounted ones from 3.35); Ta has 9 to 12 neighbours at 2.69–3.59 Å (uncounted ones from 3.11); Po has 6 or 7 neighbours at 2.92–3.69 Å (uncounted ones from 3.54, among them Po).
Volume 27.00 Å³/atom. Energy +97.7 meV/atom.

S99, with 40 atoms in the cell that was calculated:
P1; a 4.410, b 12.005, c 21.047, α 88.7, β 84.0, γ 79.5
Y 0.240 0.523 0.049
Y 0.001 0.131 0.917
Y 0.783 0.581 0.903
Y 0.549 0.932 0.020
Y 0.004 0.880 0.163
Y 0.666 0.386 0.334
Y 0.787 0.326 0.151
Y 0.550 0.687 0.263
Y 0.413 0.821 0.404
Y 0.013 0.599 0.422
Y 0.789 0.076 0.397
Y 0.544 0.433 0.528
Y 0.233 0.783 0.803
Y 0.001 0.378 0.671
Y 0.778 0.837 0.657
Y 0.550 0.183 0.768
Ta 0.391 0.233 0.036
Ta 0.393 0.356 0.910
Ta 0.933 0.357 0.828
Ta 0.852 0.354 0.993
Ta 0.399 0.974 0.279
Ta 0.396 0.104 0.156
Ta 0.275 0.222 0.282
Ta 0.935 0.107 0.073
Ta 0.848 0.112 0.244
Ta 0.397 0.716 0.541
Ta 0.940 0.857 0.312
Ta 0.862 0.822 0.505
Ta 0.390 0.482 0.788
Ta 0.387 0.610 0.667
Ta 0.930 0.609 0.582
Ta 0.848 0.607 0.747
Po 0.172 0.747 0.960
Po 0.621 0.695 0.114
Po 0.170 0.475 0.237
Po 0.163 0.294 0.428
Po 0.272 0.989 0.521
Po 0.609 0.219 0.612
Po 0.168 0.001 0.712
Po 0.609 0.964 0.867
Y has 10 to 13 neighbours at 2.95–3.89 Å (uncounted ones from 3.45); Ta has 6 to 12 neighbours at 2.64–3.60 Å (uncounted ones from 3.13); Po has 4 to 8 neighbours at 2.97–3.61 Å.
Volume 27.24 Å³/atom. Energy +98.3 meV/atom.

S100, with 30 atoms in the cell that was calculated:
P1; a 4.209, b 6.071, c 31.831, α 89.5, β 86.3, γ 90.0
Y 0.889 0.243 0.222
Y 0.967 0.251 0.071
Y 0.377 0.780 0.272
Y 0.451 0.750 0.107
Y 0.215 0.278 0.567
Y 0.337 0.283 0.310
Y 0.698 0.778 0.602
Y 0.772 0.795 0.451
Y 0.554 0.260 0.897
Y 0.630 0.268 0.741
Y 0.036 0.759 0.933
Y 0.113 0.767 0.776
Ta 0.294 0.183 0.405
Ta 0.502 0.005 0.003
Ta 0.502 0.505 0.002
Ta 0.988 0.753 0.032
Ta 0.678 0.275 0.642
Ta 0.821 0.987 0.351
Ta 0.807 0.457 0.375
Ta 0.310 0.742 0.375
Ta 0.016 0.257 0.973
Ta 0.164 0.022 0.671
Ta 0.165 0.524 0.671
Ta 0.650 0.771 0.701
Po 0.430 0.248 0.146
Po 0.911 0.745 0.194
Po 0.760 0.290 0.473
Po 0.233 0.779 0.528
Po 0.093 0.265 0.815
Po 0.572 0.762 0.858
Y has 9 to 13 neighbours at 3.04–4.17 Å (uncounted ones from 3.66); Ta has 9 to 11 neighbours at 2.68–3.57 Å (uncounted ones from 3.28); Po has 6 or 7 neighbours at 3.09–3.66 Å.
Volume 27.06 Å³/atom. Energy +98.5 meV/atom.

S101, with 60 atoms in the cell that was calculated:
P1; a 11.163, b 11.541, c 13.834, α 101.7, β 105.2, γ 104.9
Y 0.526 0.706 0.250
Y 0.117 0.134 0.356
Y 0.508 0.208 0.241
Y 0.685 0.149 0.875
Y 0.290 0.366 0.107
Y 0.839 0.994 0.089
Y 0.626 0.534 0.441
Y 0.783 0.477 0.056
Y 0.177 0.037 0.909
Y 0.729 0.686 0.918
Y 0.172 0.538 0.917
Y 0.315 0.347 0.577
Y 0.927 0.687 0.730
Y 0.521 0.346 0.794
Y 0.332 0.881 0.128
Y 0.489 0.832 0.753
Y 0.838 0.374 0.584
Y 0.237 0.693 0.478
Y 0.858 0.877 0.571
Y 0.011 0.795 0.195
Y 0.610 0.022 0.404
Y 0.010 0.479 0.264
Y 0.996 0.214 0.815
Y 0.411 0.042 0.599
Ta 0.725 0.226 0.139
Ta 0.720 0.731 0.138
Ta 0.849 0.934 0.329
Ta 0.838 0.180 0.333
Ta 0.799 0.410 0.343
Ta 0.628 0.971 0.187
Ta 0.503 0.266 0.005
Ta 0.614 0.468 0.195
Ta 0.384 0.573 0.808
Ta 0.387 0.067 0.812
Ta 0.506 0.013 0.996
Ta 0.500 0.520 0.003
Ta 0.506 0.770 0.996
Ta 0.287 0.308 0.868
Ta 0.161 0.603 0.670
Ta 0.278 0.800 0.862
Ta 0.070 0.902 0.468
Ta 0.048 0.396 0.478
Ta 0.142 0.364 0.692
Ta 0.958 0.629 0.513
Ta 0.173 0.854 0.663
Ta 0.842 0.676 0.326
Ta 0.963 0.145 0.524
Ta 0.176 0.112 0.668
Po 0.517 0.262 0.483
Po 0.954 0.273 0.056
Po 0.263 0.425 0.371
Po 0.832 0.434 0.832
Po 0.211 0.615 0.165
Po 0.571 0.579 0.681
Po 0.060 0.771 0.963
Po 0.538 0.779 0.493
Po 0.829 0.932 0.833
Po 0.278 0.925 0.364
Po 0.744 0.111 0.636
Po 0.188 0.095 0.149
Y has 5 to 13 neighbours at 2.83–3.88 Å (uncounted ones from 3.32); Ta has 8 to 12 neighbours at 2.78–3.62 Å (uncounted ones from 3.21); Po has 6 to 8 neighbours at 2.98–3.74 Å (uncounted ones from 3.73, among them Po).
Volume 26.52 Å³/atom. Energy +98.6 meV/atom.

S102, with 30 atoms in the cell that was calculated:
P1; a 5.999, b 10.640, c 12.871, α 78.3, β 90.0, γ 90.0
Y 0.105 0.776 0.886
Y 0.606 0.204 0.809
Y 0.605 0.679 0.735
Y 0.105 0.306 0.959
Y 0.105 0.783 0.549
Y 0.605 0.662 0.419
Y 0.105 0.306 0.626
Y 0.604 0.893 0.200
Y 0.105 0.780 0.217
Y 0.606 0.209 0.150
Y 0.605 0.661 0.057
Y 0.105 0.305 0.306
Ta 0.360 0.991 0.683
Ta 0.850 0.991 0.683
Ta 0.105 0.078 0.832
Ta 0.605 0.902 0.866
Ta 0.353 0.008 0.354
Ta 0.857 0.008 0.354
Ta 0.104 0.083 0.505
Ta 0.605 0.905 0.528
Ta 0.607 0.169 0.487
Ta 0.349 0.997 0.008
Ta 0.862 0.997 0.008
Ta 0.106 0.079 0.168
Po 0.605 0.425 0.938
Po 0.105 0.555 0.751
Po 0.605 0.406 0.599
Po 0.105 0.558 0.423
Po 0.605 0.413 0.296
Po 0.105 0.548 0.093
Y has 9 to 13 neighbours at 2.93–4.00 Å (uncounted ones from 3.62); Ta has 7 to 11 neighbours at 2.69–3.60 Å (uncounted ones from 3.15, among them Po); Po has 6 neighbours at 3.09–3.69 Å.
Volume 26.81 Å³/atom. Energy +98.6 meV/atom.

S103, with 40 atoms in the cell that was calculated:
P1; a 4.418, b 11.774, c 21.452, α 90.5, β 90.0, γ 90.0
Y 0.239 0.226 0.862
Y 0.738 0.733 0.600
Y 0.237 0.463 0.634
Y 0.240 0.350 0.368
Y 0.740 0.854 0.110
Y 0.739 0.599 0.404
Y 0.239 0.598 0.146
Y 0.741 0.597 0.999
Y 0.240 0.717 0.851
Y 0.739 0.204 0.608
Y 0.739 0.957 0.903
Y 0.239 0.973 0.662
Y 0.239 0.849 0.358
Y 0.740 0.342 0.114
Y 0.740 0.101 0.408
Y 0.240 0.098 0.150
Ta 0.239 0.229 0.718
Ta 0.739 0.345 0.746
Ta 0.739 0.594 0.735
Ta 0.240 0.472 0.774
Ta 0.240 0.346 0.222
Ta 0.740 0.474 0.255
Ta 0.739 0.721 0.249
Ta 0.239 0.595 0.292
Ta 0.238 0.717 0.709
Ta 0.739 0.845 0.756
Ta 0.740 0.099 0.763
Ta 0.239 0.972 0.801
Ta 0.239 0.850 0.215
Ta 0.740 0.975 0.254
Ta 0.740 0.224 0.260
Ta 0.240 0.102 0.296
Po 0.740 0.101 0.035
Po 0.239 0.609 0.517
Po 0.739 0.493 0.866
Po 0.739 0.348 0.475
Po 0.241 0.791 0.999
Po 0.239 0.076 0.528
Po 0.739 0.850 0.459
Po 0.241 0.410 0.013
Y has 7 to 13 neighbours at 2.98–4.12 Å (uncounted ones from 3.45); Ta has 9 to 12 neighbours at 2.67–3.60 Å (uncounted ones from 3.42); Po has 5 or 7 neighbours at 2.98–3.61 Å.
Volume 27.90 Å³/atom. Energy +98.8 meV/atom.

S104, with 15 atoms in the cell that was calculated:
P1; a 4.193, b 9.516, c 10.467, α 73.6, β 78.5, γ 90.0
Y 0.325 0.487 0.292
Y 0.035 0.719 0.874
Y 0.804 0.805 0.335
Y 0.562 0.415 0.820
Y 0.382 0.122 0.179
Y 0.600 0.026 0.744
Ta 0.759 0.168 0.423
Ta 0.208 0.957 0.526
Ta 0.651 0.754 0.641
Ta 0.183 0.607 0.575
Ta 0.713 0.452 0.516
Ta 0.180 0.255 0.583
Po 0.426 0.809 0.090
Po 0.922 0.400 0.099
Po 0.019 0.148 0.905
Y has 8 to 14 neighbours at 3.03–4.19 Å (uncounted ones from 3.52); Ta has 9 to 12 neighbours at 2.71–3.61 Å (uncounted ones from 3.17, among them Po); Po has 7 or 8 neighbours at 3.10–3.55 Å (uncounted ones from 3.54, among them Po).
Volume 26.12 Å³/atom. Energy +99.1 meV/atom.

S105, with 60 atoms in the cell that was calculated:
P1; a 7.440, b 10.247, c 22.285, α 96.6, β 98.2, γ 103.5
Y 0.076 0.280 0.145
Y 0.988 0.741 0.082
Y 0.443 0.286 0.064
Y 0.480 0.874 0.116
Y 0.650 0.750 0.247
Y 0.821 0.284 0.286
Y 0.172 0.811 0.246
Y 0.275 0.209 0.296
Y 0.490 0.264 0.451
Y 0.310 0.739 0.403
Y 0.995 0.202 0.430
Y 0.828 0.805 0.414
Y 0.985 0.724 0.566
Y 0.155 0.256 0.611
Y 0.541 0.799 0.558
Y 0.603 0.181 0.623
Y 0.828 0.234 0.782
Y 0.650 0.714 0.732
Y 0.316 0.167 0.750
Y 0.139 0.781 0.756
Y 0.300 0.683 0.894
Y 0.545 0.194 0.915
Y 0.860 0.757 0.899
Y 0.036 0.208 0.964
Ta 0.593 0.577 0.104
Ta 0.226 0.515 0.020
Ta 0.224 0.509 0.265
Ta 0.923 0.592 0.312
Ta 0.537 0.445 0.214
Ta 0.896 0.527 0.181
Ta 0.268 0.594 0.149
Ta 0.861 0.429 0.047
Ta 0.904 0.500 0.428
Ta 0.570 0.506 0.345
Ta 0.570 0.491 0.590
Ta 0.263 0.572 0.639
Ta 0.875 0.406 0.544
Ta 0.237 0.495 0.511
Ta 0.600 0.573 0.473
Ta 0.215 0.433 0.383
Ta 0.229 0.470 0.755
Ta 0.902 0.483 0.672
Ta 0.911 0.457 0.920
Ta 0.558 0.485 0.966
Ta 0.223 0.372 0.871
Ta 0.568 0.452 0.837
Ta 0.920 0.542 0.802
Ta 0.540 0.409 0.706
Po 0.906 0.004 0.200
Po 0.203 0.952 0.004
Po 0.436 0.148 0.181
Po 0.625 0.773 0.006
Po 0.223 0.984 0.497
Po 0.556 0.001 0.341
Po 0.760 0.084 0.516
Po 0.739 0.125 0.042
Po 0.571 0.923 0.839
Po 0.901 0.980 0.672
Po 0.105 0.056 0.848
Po 0.370 0.890 0.664
Y has 7 to 12 neighbours at 2.91–3.97 Å (uncounted ones from 3.31); Ta has 9 to 12 neighbours at 2.75–3.58 Å (uncounted ones from 3.12); Po has 6 to 8 neighbours at 2.88–3.77 Å (uncounted ones from 3.48, among them Po).
Volume 26.93 Å³/atom. Energy +99.6 meV/atom.

S106, with 40 atoms in the cell that was calculated:
P1; a 8.715, b 10.561, c 12.657, α 85.7, β 69.9, γ 78.1
Y 0.184 0.280 0.463
Y 0.800 0.798 0.454
Y 0.089 0.179 0.213
Y 0.195 0.711 0.228
Y 0.936 0.718 0.715
Y 0.934 0.289 0.966
Y 0.579 0.807 0.978
Y 0.856 0.209 0.714
Y 0.306 0.805 0.464
Y 0.682 0.281 0.467
Y 0.621 0.017 0.717
Y 0.577 0.184 0.214
Y 0.425 0.296 0.962
Y 0.009 0.817 0.969
Y 0.294 0.209 0.719
Y 0.465 0.714 0.702
Ta 0.108 0.579 0.466
Ta 0.944 0.496 0.337
Ta 0.063 0.494 0.092
Ta 0.271 0.406 0.223
Ta 0.854 0.582 0.973
Ta 0.691 0.503 0.837
Ta 0.808 0.507 0.589
Ta 0.022 0.426 0.712
Ta 0.612 0.582 0.451
Ta 0.441 0.495 0.337
Ta 0.567 0.494 0.093
Ta 0.775 0.409 0.216
Ta 0.711 0.670 0.211
Ta 0.190 0.501 0.837
Ta 0.320 0.505 0.591
Ta 0.530 0.405 0.708
Po 0.972 0.048 0.481
Po 0.880 0.924 0.211
Po 0.731 0.065 0.950
Po 0.491 0.051 0.486
Po 0.416 0.922 0.222
Po 0.264 0.048 0.952
Po 0.143 0.931 0.719
Po 0.341 0.627 0.968
Y has 5 to 13 neighbours at 2.95–3.98 Å (uncounted ones from 3.38); Ta has 7 to 12 neighbours at 2.70–3.59 Å (uncounted ones from 3.27); Po has 6 to 9 neighbours at 2.97–3.57 Å.
Volume 26.75 Å³/atom. Energy +99.9 meV/atom.

S107, with 60 atoms in the cell that was calculated:
P1; a 10.472, b 11.691, c 15.000, α 67.1, β 84.0, γ 73.4
Y 0.753 0.785 0.018
Y 0.801 0.258 0.541
Y 0.292 0.640 0.040
Y 0.202 0.663 0.499
Y 0.723 0.609 0.382
Y 0.714 0.459 0.687
Y 0.802 0.435 0.228
Y 0.805 0.116 0.828
Y 0.204 0.841 0.187
Y 0.204 0.484 0.903
Y 0.283 0.489 0.345
Y 0.252 0.314 0.708
Y 0.763 0.276 0.034
Y 0.796 0.764 0.538
Y 0.315 0.141 0.029
Y 0.205 0.206 0.497
Y 0.733 0.108 0.379
Y 0.689 0.959 0.699
Y 0.798 0.894 0.230
Y 0.800 0.615 0.825
Y 0.209 0.335 0.190
Y 0.199 0.984 0.900
Y 0.272 0.990 0.349
Y 0.242 0.823 0.693
Ta 0.514 0.884 0.194
Ta 0.562 0.249 0.694
Ta 0.515 0.627 0.196
Ta 0.403 0.532 0.700
Ta 0.477 0.720 0.530
Ta 0.602 0.567 0.027
Ta 0.506 0.300 0.864
Ta 0.428 0.695 0.355
Ta 0.490 0.472 0.532
Ta 0.443 0.850 0.033
Ta 0.502 0.550 0.864
Ta 0.578 0.404 0.372
Ta 0.526 0.380 0.199
Ta 0.554 0.744 0.692
Ta 0.526 0.124 0.197
Ta 0.392 0.032 0.699
Ta 0.488 0.216 0.534
Ta 0.613 0.067 0.028
Ta 0.500 0.799 0.864
Ta 0.433 0.198 0.356
Ta 0.479 0.975 0.531
Ta 0.451 0.355 0.035
Ta 0.502 0.050 0.864
Ta 0.572 0.900 0.372
Po 0.001 0.884 0.361
Po 0.962 0.317 0.846
Po 0.018 0.621 0.210
Po 0.092 0.605 0.699
Po 0.918 0.985 0.033
Po 0.985 0.478 0.519
Po 0.003 0.215 0.366
Po 0.046 0.781 0.883
Po 0.065 0.147 0.145
Po 0.087 0.113 0.694
Po 0.912 0.494 0.028
Po 0.939 0.952 0.583
Y has 7 to 12 neighbours at 2.98–3.97 Å (uncounted ones from 3.32); Ta has 10 to 12 neighbours at 2.76–3.59 Å (uncounted ones from 3.46); Po has 5 to 8 neighbours at 2.98–3.84 Å (uncounted ones from 3.66, among them Po).
Volume 27.01 Å³/atom. Energy +100.5 meV/atom.

S108, with 20 atoms in the cell that was calculated:
P1; a 7.427, b 7.439, c 9.993, α 82.0, β 79.0, γ 85.9
Y 0.261 0.522 0.682
Y 0.198 0.621 0.266
Y 0.801 0.378 0.734
Y 0.740 0.475 0.315
Y 0.374 0.159 0.214
Y 0.628 0.841 0.787
Y 0.140 0.008 0.734
Y 0.860 0.990 0.267
Ta 0.443 0.212 0.902
Ta 0.555 0.790 0.099
Ta 0.938 0.693 0.016
Ta 0.062 0.309 0.984
Ta 0.796 0.065 0.975
Ta 0.204 0.937 0.026
Ta 0.665 0.431 0.036
Ta 0.333 0.572 0.962
Po 0.525 0.202 0.585
Po 0.056 0.251 0.450
Po 0.945 0.748 0.550
Po 0.476 0.795 0.414
Y has 7 to 10 neighbours at 3.01–3.85 Å (uncounted ones from 3.34); Ta has 9 to 11 neighbours at 2.79–3.59 Å (uncounted ones from 3.12); Po has 6 neighbours at 3.10–3.41 Å.
Volume 26.81 Å³/atom. Energy +100.9 meV/atom.

S109, with 30 atoms in the cell that was calculated:
P1; a 7.402, b 11.041, c 11.168, α 109.3, β 97.6, γ 101.9
Y 0.532 0.191 0.687
Y 0.852 0.723 0.798
Y 0.777 0.805 0.402
Y 0.041 0.263 0.752
Y 0.866 0.223 0.404
Y 0.265 0.737 0.387
Y 0.081 0.787 0.113
Y 0.401 0.292 0.429
Y 0.169 0.208 0.113
Y 0.550 0.705 0.081
Y 0.400 0.804 0.832
Y 0.723 0.274 0.102
Ta 0.154 0.565 0.872
Ta 0.463 0.497 0.757
Ta 0.145 0.523 0.602
Ta 0.779 0.430 0.647
Ta 0.505 0.592 0.541
Ta 0.815 0.521 0.433
Ta 0.482 0.500 0.258
Ta 0.121 0.440 0.327
Ta 0.844 0.570 0.194
Ta 0.140 0.485 0.089
Ta 0.791 0.479 0.917
Ta 0.432 0.403 0.971
Po 0.121 0.062 0.489
Po 0.078 0.784 0.614
Po 0.491 0.973 0.296
Po 0.811 0.968 0.044
Po 0.636 0.908 0.654
Po 0.325 0.101 0.878
Y has 8 to 13 neighbours at 2.97–3.83 Å (uncounted ones from 3.34); Ta has 9 to 12 neighbours at 2.80–3.61 Å (uncounted ones from 3.18); Po has 5 or 6 neighbours at 2.97–3.58 Å (uncounted ones from 3.66, among them Po).
Volume 27.43 Å³/atom. Energy +100.9 meV/atom.

S110, with 30 atoms in the cell that was calculated:
P1; a 7.488, b 10.344, c 10.999, α 99.8, β 96.1, γ 104.4
Y 0.556 0.191 0.735
Y 0.874 0.743 0.714
Y 0.802 0.777 0.367
Y 0.067 0.266 0.773
Y 0.844 0.193 0.445
Y 0.242 0.736 0.349
Y 0.085 0.801 0.047
Y 0.377 0.284 0.462
Y 0.159 0.206 0.137
Y 0.552 0.713 0.037
Y 0.386 0.813 0.752
Y 0.698 0.245 0.127
Ta 0.154 0.578 0.842
Ta 0.470 0.506 0.747
Ta 0.139 0.513 0.583
Ta 0.782 0.429 0.647
Ta 0.498 0.596 0.512
Ta 0.787 0.493 0.413
Ta 0.469 0.499 0.245
Ta 0.103 0.434 0.323
Ta 0.838 0.553 0.167
Ta 0.152 0.499 0.076
Ta 0.798 0.499 0.907
Ta 0.443 0.401 0.977
Po 0.136 0.014 0.564
Po 0.600 0.909 0.550
Po 0.404 0.035 0.263
Po 0.850 0.980 0.199
Po 0.803 0.032 0.884
Po 0.319 0.084 0.922
Y has 8 to 13 neighbours at 2.98–3.89 Å (uncounted ones from 3.31); Ta has 10 to 12 neighbours at 2.77–3.62 Å (uncounted ones from 3.43); Po has 6 to 8 neighbours at 2.98–3.83 Å (uncounted ones from 3.59, among them Po).
Volume 26.77 Å³/atom. Energy +102.2 meV/atom.

S111, with 60 atoms in the cell that was calculated:
P1; a 11.410, b 11.572, c 13.899, α 100.6, β 106.7, γ 106.3
Y 0.526 0.699 0.243
Y 0.041 0.179 0.286
Y 0.522 0.204 0.243
Y 0.684 0.166 0.881
Y 0.293 0.356 0.105
Y 0.796 0.981 0.057
Y 0.632 0.522 0.435
Y 0.796 0.488 0.066
Y 0.175 0.033 0.910
Y 0.719 0.677 0.910
Y 0.158 0.527 0.901
Y 0.293 0.310 0.550
Y 0.923 0.679 0.724
Y 0.505 0.343 0.789
Y 0.333 0.873 0.128
Y 0.511 0.849 0.783
Y 0.840 0.354 0.577
Y 0.297 0.680 0.542
Y 0.869 0.886 0.569
Y 0.012 0.833 0.192
Y 0.609 0.012 0.409
Y 0.059 0.572 0.300
Y 0.988 0.199 0.802
Y 0.402 0.040 0.600
Ta 0.731 0.235 0.143
Ta 0.718 0.731 0.132
Ta 0.848 0.936 0.323
Ta 0.813 0.185 0.342
Ta 0.818 0.426 0.336
Ta 0.626 0.968 0.188
Ta 0.506 0.268 0.004
Ta 0.615 0.467 0.191
Ta 0.374 0.566 0.802
Ta 0.383 0.064 0.815
Ta 0.507 0.015 0.000
Ta 0.500 0.517 0.997
Ta 0.502 0.768 0.993
Ta 0.282 0.304 0.870
Ta 0.142 0.594 0.674
Ta 0.274 0.799 0.859
Ta 0.072 0.903 0.462
Ta 0.050 0.401 0.475
Ta 0.142 0.353 0.686
Ta 0.963 0.636 0.509
Ta 0.166 0.852 0.664
Ta 0.839 0.685 0.323
Ta 0.992 0.148 0.505
Ta 0.175 0.107 0.674
Po 0.511 0.250 0.475
Po 0.957 0.276 0.070
Po 0.267 0.440 0.367
Po 0.818 0.436 0.829
Po 0.214 0.597 0.142
Po 0.540 0.574 0.670
Po 0.063 0.766 0.960
Po 0.559 0.762 0.481
Po 0.835 0.925 0.833
Po 0.273 0.868 0.370
Po 0.708 0.099 0.649
Po 0.205 0.090 0.159
Y has 6 to 13 neighbours at 2.94–3.95 Å (uncounted ones from 3.33); Ta has 10 to 12 neighbours at 2.77–3.62 Å (uncounted ones from 3.21); Po has 5 to 8 neighbours at 2.99–3.81 Å (uncounted ones from 3.66, among them Po).
Volume 26.92 Å³/atom. Energy +102.5 meV/atom.

S112, with 30 atoms in the cell that was calculated:
P1; a 5.802, b 11.117, c 13.862, α 68.1, β 78.8, γ 75.7
Y 0.840 0.573 0.141
Y 0.109 0.410 0.770
Y 0.307 0.791 0.007
Y 0.422 0.097 0.155
Y 0.829 0.271 0.477
Y 0.592 0.304 0.934
Y 0.302 0.506 0.302
Y 0.569 0.893 0.378
Y 0.844 0.902 0.820
Y 0.103 0.699 0.493
Y 0.306 0.095 0.709
Y 0.570 0.607 0.657
Ta 0.995 0.360 0.044
Ta 0.712 0.580 0.898
Ta 0.211 0.580 0.899
Ta 0.415 0.463 0.088
Ta 0.984 0.047 0.381
Ta 0.685 0.266 0.242
Ta 0.158 0.285 0.253
Ta 0.405 0.151 0.433
Ta 0.996 0.707 0.710
Ta 0.699 0.926 0.574
Ta 0.204 0.927 0.574
Ta 0.416 0.803 0.769
Po 0.739 0.885 0.056
Po 0.159 0.140 0.959
Po 0.711 0.595 0.396
Po 0.137 0.866 0.255
Po 0.730 0.237 0.727
Po 0.256 0.366 0.538
Y has 8 to 12 neighbours at 2.88–3.84 Å (uncounted ones from 3.32); Ta has 10 to 12 neighbours at 2.80–3.60 Å (uncounted ones from 3.11); Po has 5 to 8 neighbours at 2.97–3.73 Å (uncounted ones from 3.77, among them Po).
Volume 26.63 Å³/atom. Energy +102.6 meV/atom.

S113, with 30 atoms in the cell that was calculated:
P1; a 4.316, b 12.670, c 16.152, α 103.6, β 97.7, γ 99.8
Y 0.726 0.511 0.940
Y 0.135 0.173 0.095
Y 0.370 0.594 0.141
Y 0.452 0.942 0.962
Y 0.370 0.148 0.591
Y 0.800 0.817 0.780
Y 0.029 0.266 0.790
Y 0.117 0.575 0.655
Y 0.163 0.864 0.453
Y 0.455 0.455 0.452
Y 0.570 0.867 0.264
Y 0.779 0.256 0.301
Ta 0.583 0.221 0.944
Ta 0.753 0.386 0.119
Ta 0.324 0.409 0.237
Ta 0.182 0.359 0.003
Ta 0.244 0.846 0.640
Ta 0.411 0.044 0.777
Ta 0.985 0.080 0.889
Ta 0.831 0.995 0.665
Ta 0.917 0.534 0.297
Ta 0.061 0.640 0.477
Ta 0.649 0.725 0.569
Ta 0.516 0.661 0.366
Po 0.937 0.765 0.104
Po 0.276 0.680 0.869
Po 0.572 0.414 0.727
Po 0.910 0.303 0.513
Po 0.212 0.055 0.367
Po 0.598 0.037 0.158
Y has 9 to 13 neighbours at 2.91–3.99 Å (uncounted ones from 3.55); Ta has 9 to 12 neighbours at 2.67–3.58 Å (uncounted ones from 3.46); Po has 4 to 6 neighbours at 3.05–3.55 Å.
Volume 27.73 Å³/atom. Energy +102.9 meV/atom.

S114, with 40 atoms in the cell that was calculated:
P1; a 7.403, b 12.295, c 13.530, α 66.2, β 85.2, γ 72.8
Y 0.497 0.536 0.146
Y 0.460 0.420 0.679
Y 0.284 0.527 0.887
Y 0.680 0.222 0.968
Y 0.699 0.787 0.896
Y 0.702 0.672 0.434
Y 0.519 0.968 0.612
Y 0.921 0.484 0.718
Y 0.980 0.035 0.647
Y 0.948 0.908 0.183
Y 0.771 0.220 0.358
Y 0.161 0.737 0.476
Y 0.236 0.285 0.394
Y 0.204 0.183 0.932
Y 0.997 0.433 0.132
Y 0.409 0.977 0.223
Ta 0.706 0.728 0.162
Ta 0.376 0.713 0.270
Ta 0.095 0.600 0.287
Ta 0.341 0.846 0.043
Ta 0.956 0.976 0.914
Ta 0.602 0.973 0.007
Ta 0.300 0.999 0.817
Ta 0.597 0.106 0.789
Ta 0.221 0.238 0.661
Ta 0.886 0.217 0.759
Ta 0.565 0.236 0.568
Ta 0.844 0.355 0.540
Ta 0.469 0.474 0.414
Ta 0.122 0.474 0.506
Ta 0.815 0.486 0.321
Ta 0.266 0.793 0.843
Po 0.076 0.692 0.044
Po 0.725 0.502 0.939
Po 0.487 0.683 0.660
Po 0.970 0.757 0.707
Po 0.739 0.938 0.393
Po 0.195 0.019 0.440
Po 0.987 0.167 0.149
Po 0.426 0.282 0.162
Y has 6 to 13 neighbours at 3.00–4.17 Å (uncounted ones from 3.39); Ta has 7 to 11 neighbours at 2.50–3.58 Å (uncounted ones from 3.10); Po has 6 to 10 neighbours at 2.93–3.72 Å (uncounted ones from 3.73, among them Po).
Volume 26.88 Å³/atom. Energy +103.0 meV/atom.

The lowest state's formation energy from the elements is -0.394 eV per atom. It lies at +86.4 meV/atom against the lowest mixture of the competing phases that were tried. At 0 K in this potential, Y2Ta2Po is unstable against decomposition into Ta, YPo and Y8Po3. In this potential, at 100, 200, 300 and 450 K Y2Ta2Po is unstable, and would split into Ta, Y8Po3 and YPo; at 600 and 750 K it is unstable, and would split into Ta, Y3Po4 and Y8Po3; at 900 K it is unstable, and would split into Ta, Y5Po6 and Y8Po3.
